# Phonons of ScSb in DFT: Sc5Sb2H21

Calculated with VASP (r²SCAN+rVV10) and phonopy.

## The displacements

| Run | Atom | Displacement (Å) | Energy above the undisplaced cell (meV) | Restoring force over displacement (eV/Å²) | Electronic steps |
| --- | --- | --- | --- | --- | --- |
| 1 | Sc 1 | 0.0115 0.0115 0.0115 | 1.23 | 6.044 | 27 |
| 2 | Sb 17 | 0.0115 0.0115 0.0115 | 1.49 | 7.369 | 23 |
| 3 | Sc 1 | −0.0115 −0.0115 −0.0115 | 1.23 | 5.987 | 36 |
| 4 | Sb 17 | −0.0115 −0.0115 −0.0115 | 1.49 | 7.371 | 26 |

## The run that the report quotes

```
DAV:  20    -0.658459500907E+03   -0.67034E-05   -0.74948E-05  5546   0.457E-02    0.162E-03
DAV:  21    -0.658459506117E+03   -0.52107E-05   -0.48228E-05  5392   0.431E-02    0.145E-03
DAV:  22    -0.658459509406E+03   -0.32882E-05   -0.33819E-05  5292   0.230E-02    0.793E-04
DAV:  23    -0.658459511648E+03   -0.22427E-05   -0.21988E-05  5080   0.301E-02    0.809E-04
DAV:  24    -0.658459513029E+03   -0.13811E-05   -0.15105E-05  4742   0.179E-02    0.394E-04
DAV:  25    -0.658459513990E+03   -0.96070E-06   -0.10004E-05  4648   0.193E-02    0.322E-04
DAV:  26    -0.658459514630E+03   -0.64005E-06   -0.69517E-06  4556   0.149E-02
   1 F= -.65845951E+03 E0= -.65844054E+03  d E =-.379560E-01
```

```
  FREE ENERGIE OF THE ION-ELECTRON SYSTEM (eV)
  ---------------------------------------------------
  free  energy   TOTEN  =      -658.45951463 eV

  energy  without entropy=     -658.42155867  energy(sigma->0) =     -658.44053665
 POSITION                                       TOTAL-FORCE (eV/Angst)
 -----------------------------------------------------------------------------------
      2.93344      2.93344      2.93344        -0.001541     -0.001541     -0.028115
      2.93344      5.86687      5.86687         0.002754      0.000881      0.001138
     -2.93344      2.93344      2.93344         0.001138      0.002754      0.000881
     -2.93344      5.86687      5.86687        -0.003130     -0.026574     -0.003130
      5.86687      2.93344      5.86687         0.000881      0.002754      0.001138
     -0.00000     -0.00000      2.93344        -0.001828     -0.001828     -0.001540
     -0.00000      2.93344      5.86687         0.000881      0.001138      0.002754
     -0.00000      5.86687      8.80031        -0.001828     -0.001540     -0.001828
      2.93344     -2.93344      2.93344         0.002754      0.001138      0.000881
      2.93344     -0.00000      5.86687         0.001138      0.000881      0.002754
      2.93344      2.93344      8.80031        -0.003130     -0.003130     -0.026574
      2.93344      5.86687     11.73375        -0.001541     -0.028115     -0.001541
      5.86687     -2.93344      5.86687        -0.026574     -0.003130     -0.003130
      5.86687      0.00000      8.80031        -0.001540     -0.001828     -0.001828
      5.86687      2.93344     11.73375        -0.028115     -0.001541     -0.001541
     -0.00000     -0.00000      8.80031        -0.001802     -0.001802     -0.001802
      2.92189      2.92189     11.72220         0.085112      0.085112      0.085112
      8.80031      0.00000      8.80031         0.001120     -0.005286     -0.005286
      2.93344     -2.93344      5.86687        -0.007689     -0.001705     -0.001705
      2.93344     -0.00000      8.80031         0.001045     -0.005102     -0.005102
     -0.00000      8.80031      8.80031        -0.005286      0.001120     -0.005286
      0.00000      0.00000      0.00000        -0.005102     -0.005102      0.001045
      0.00000      2.93344      2.93344         0.001271      0.001023      0.000746
      0.00000      5.86687      5.86687         0.000746      0.001271      0.001023
     -2.93344      2.93344      5.86687        -0.001705     -0.007689     -0.001705
      2.93344      0.00000      2.93344         0.001023      0.001271      0.000746
      2.93344      2.93344      5.86687        -0.001705     -0.001705     -0.007689
      2.93344      5.86687      8.80031         0.001023      0.000746      0.001271
     -0.00000      2.93344      8.80031        -0.005102      0.001045     -0.005102
      5.86687      0.00000      5.86687         0.001271      0.000746      0.001023
      5.86687      2.93344      8.80031         0.000746      0.001023      0.001271
     -0.00000     -0.00000      5.86687        -0.005286     -0.005286      0.001120
 -----------------------------------------------------------------------------------
    total drift:                                0.000229      0.000228      0.000123
```

## Frequencies at the wave vectors that the supercell holds, in THz

(−0.250, 0.000, 0.250): 2.05 3.63 4.25 5.03 6.33 6.51

(0.500, 0.500, −0.000): 2.19 2.19 2.21 5.85 5.85 6.35

Further known sources of error: the cutoff or the Fourier grid.
